# A pull to the peak of the stress for F2-1: K3AgSe2O6

Its self-consistent runs. A gap that is reported also takes in k-points off these meshes
| Program | Functional | Cutoff (eV) | Cell | Å³/atom | k-points | Energy (eV) | Band edges on its mesh (eV) | Pressure (GPa) | Largest force (eV/Å) |
| --- | --- | --- | --- | --- | --- | --- | --- | --- | --- |
| Our DFT code | r2scan+rvv10 | 500 | K9Ag3Se6O18 | 17.440 | 16 | −79773.87639 | 5.3394 8.5689 | −0.210 | 0.0022 |
| Our DFT code | r2scan+rvv10 | 500 | K9Ag3Se6O18 | 17.615 | 16 | −79773.86678 | 5.2214 8.4483 | −0.487 | 0.0012 |
| Our DFT code | r2scan+rvv10 | 500 | K9Ag3Se6O18 | 17.615 | 16 | −79773.86109 | 5.2398 8.4602 | −0.583 | 0.0013 |
| Our DFT code | r2scan+rvv10 | 500 | K9Ag3Se6O18 | 17.439 | 16 | −79773.86803 | 5.3304 8.5973 | −0.161 | 0.0016 |
| Our DFT code | r2scan+rvv10 | 500 | K9Ag3Se6O18 | 17.439 | 16 | −79773.87069 | 5.3428 8.5494 | −0.172 | 0.0015 |
| Our DFT code | r2scan+rvv10 | 500 | K9Ag3Se6O18 | 17.439 | 16 | −79773.87432 | 5.3481 8.5950 | −0.159 | 0.0013 |
| Our DFT code | r2scan+rvv10 | 500 | K9Ag3Se6O18 | 17.412 | 16 | −79773.87708 | 5.3605 8.5860 | −0.144 | 0.0018 |
| Our DFT code | r2scan+rvv10 | 500 | K9Ag3Se6O18 | 17.543 | 16 | −79773.74788 | 5.2730 8.4909 | −0.471 | 0.0011 |
| Our DFT code | r2scan+rvv10 | 500 | K9Ag3Se6O18 | 17.625 | 16 | −79773.75025 | 5.2193 8.4539 | −0.594 | 0.0019 |
| Our DFT code | r2scan+rvv10 | 500 | K9Ag3Se6O18 | 17.883 | 16 | −79773.36334 | 5.0934 8.3047 | −1.017 | 0.0005 |
| Our DFT code | r2scan+rvv10 | 500 | K9Ag3Se6O18 | 17.949 | 16 | −79773.36633 | 5.0568 8.2788 | −1.102 | 0.0010 |
| Our DFT code | r2scan+rvv10 | 500 | K9Ag3Se6O18 | 18.248 | 16 | −79772.81359 | 4.9187 8.1463 | −1.261 | 0.0053 |
| Our DFT code | r2scan+rvv10 | 500 | K9Ag3Se6O18 | 18.320 | 16 | −79772.83277 | 4.8782 8.1764 | −1.359 | 0.0060 |
| Our DFT code | r2scan+rvv10 | 500 | K9Ag3Se6O18 | 18.248 | 16 | −79772.91134 | 4.8749 8.3390 | −1.486 | 0.0035 |
| Our DFT code | r2scan+rvv10 | 500 | K9Ag3Se6O18 | 18.000 | 16 | −79772.88336 | 5.0781 8.5019 | −0.949 | 0.0055 |
| Our DFT code | r2scan+rvv10 | 500 | K9Ag3Se6O18 | 18.110 | 16 | −79772.92596 | 4.9616 8.3951 | −1.303 | 0.0085 |
| Our DFT code | r2scan+rvv10 | 500 | K9Ag3Se6O18 | 18.049 | 16 | −79772.92837 | 4.9998 8.4233 | −1.223 | 0.0102 |
| Our DFT code | r2scan+rvv10 | 500 | K9Ag3Se6O18 | 17.957 | 16 | −79772.92960 | 5.0637 8.4674 | −1.092 | 0.0073 |
| Our DFT code | r2scan+rvv10 | 500 | K9Ag3Se6O18 | 17.849 | 16 | −79772.28776 | 5.1952 8.5737 | 0.008 | 0.0040 |
| Our DFT code | r2scan+rvv10 | 500 | K9Ag3Se6O18 | 18.341 | 16 | −79772.46313 | 4.8241 8.2588 | −0.884 | 0.0060 |
| Our DFT code | r2scan+rvv10 | 500 | K9Ag3Se6O18 | 18.402 | 16 | −79772.46988 | 4.7626 8.1960 | −1.015 | 0.0074 |
| Our DFT code | r2scan+rvv10 | 500 | K9Ag3Se6O18 | 18.419 | 16 | −79772.46978 | 4.7611 8.1843 | −1.047 | 0.0108 |
| Our DFT code | r2scan+rvv10 | 500 | K9Ag3Se6O18 | 18.191 | 16 | −79772.69449 | 4.9054 8.3222 | −1.092 | 0.0124 |
